# Excerpts of the DFT runs: LiPa2Cr6CuO24

Calculated with VASP (r²SCAN+rVV10).

The nominal charges in LiPa2Cr6CuO24 are Li +1, Pa +5, Cr +6, Cu +1 and O -2.

VASP, the last line of OSZICAR for every state that had DFT:
polymorph S134, state S134, 34 atoms: 1 F= -.47970638E+03 E0= -.47970638E+03  d E =-.231833E-42
    E0 / atoms = -479.70638 / 34 = -14.10901 eV
polymorph F3, state F1-1, 34 atoms: 1 F= -.47877807E+03 E0= -.47877807E+03  d E =-.786978E-18
    E0 / atoms = -478.77807 / 34 = -14.08171 eV
polymorph F3, state F3-1, 34 atoms: 1 F= -.47877798E+03 E0= -.47877798E+03  d E =-.187588E-14
    E0 / atoms = -478.77798 / 34 = -14.08171 eV
polymorph F3, state F3-3, 34 atoms: 1 F= -.47877746E+03 E0= -.47877746E+03  d E =-.130001E-16
    E0 / atoms = -478.77746 / 34 = -14.08169 eV
polymorph S50, state S50, 34 atoms: 1 F= -.47876903E+03 E0= -.47876903E+03  d E =-.257498E-27
    E0 / atoms = -478.76903 / 34 = -14.08144 eV
polymorph S20, state S18, 34 atoms: 1 F= -.47874186E+03 E0= -.47874186E+03  d E =-.293340E-12
    E0 / atoms = -478.74186 / 34 = -14.08064 eV
polymorph F3, state F3-8, 34 atoms: 1 F= -.47872603E+03 E0= -.47872603E+03  d E =-.385128E-27
    E0 / atoms = -478.72603 / 34 = -14.08018 eV
polymorph S41, state S41, 34 atoms: 1 F= -.47867739E+03 E0= -.47867739E+03  d E =-.284453E-40
    E0 / atoms = -478.67739 / 34 = -14.07875 eV
polymorph F3, state F3-11, 34 atoms: 1 F= -.47864174E+03 E0= -.47864174E+03  d E =-.739195E-36
    E0 / atoms = -478.64174 / 34 = -14.07770 eV
polymorph F3, state F1-SQS, 34 atoms: 1 F= -.47864001E+03 E0= -.47864001E+03  d E =-.500911E-30
    E0 / atoms = -478.64001 / 34 = -14.07765 eV
polymorph S38, state S38, 34 atoms: 1 F= -.47861586E+03 E0= -.47861586E+03  d E =-.116704E-19
    E0 / atoms = -478.61586 / 34 = -14.07694 eV
polymorph S22, state S32, 34 atoms: 1 F= -.47860689E+03 E0= -.47860689E+03  d E =-.970400E-29
    E0 / atoms = -478.60689 / 34 = -14.07667 eV
polymorph S22, state S22, 34 atoms: 1 F= -.47859846E+03 E0= -.47859846E+03  d E =-.240232E-15
    E0 / atoms = -478.59846 / 34 = -14.07643 eV
polymorph S20, state S20, 34 atoms: 1 F= -.47853395E+03 E0= -.47853395E+03  d E =-.394141E-11
    E0 / atoms = -478.53395 / 34 = -14.07453 eV
polymorph S30, state S30, 34 atoms: 1 F= -.47851687E+03 E0= -.47851687E+03  d E =-.244728E-28
    E0 / atoms = -478.51687 / 34 = -14.07403 eV
polymorph F2, state F2-3, 34 atoms: 1 F= -.47847316E+03 E0= -.47847316E+03  d E =-.162085E-14
    E0 / atoms = -478.47316 / 34 = -14.07274 eV
polymorph S101, state S101, 34 atoms: 1 F= -.47846675E+03 E0= -.47846675E+03  d E =-.853724E-30
    E0 / atoms = -478.46675 / 34 = -14.07255 eV
polymorph S35, state S35, 34 atoms: 1 F= -.47846098E+03 E0= -.47846098E+03  d E =-.352278E-40
    E0 / atoms = -478.46098 / 34 = -14.07238 eV
polymorph S30, state S46, 34 atoms: 1 F= -.47838474E+03 E0= -.47838474E+03  d E =-.138551E-32
    E0 / atoms = -478.38474 / 34 = -14.07014 eV
polymorph F2, state F2-5, 34 atoms: 1 F= -.47826290E+03 E0= -.47826290E+03  d E =-.298002E-48
    E0 / atoms = -478.26290 / 34 = -14.06656 eV
polymorph F2, state F2-1, 34 atoms: 1 F= -.47825824E+03 E0= -.47825824E+03  d E =-.881972E-14
    E0 / atoms = -478.25824 / 34 = -14.06642 eV
polymorph F2, state F2-2, 34 atoms: 1 F= -.47817385E+03 E0= -.47817385E+03  d E =-.131716E-16
    E0 / atoms = -478.17385 / 34 = -14.06394 eV
polymorph S92, state S84, 34 atoms: 1 F= -.47772349E+03 E0= -.47772349E+03  d E =-.124374E-18
    E0 / atoms = -477.72349 / 34 = -14.05069 eV
The same for the competing phases that are in no reaction up to 1200 K:
CrCuO2, 4 atoms: 1 F= -.45744951E+02 E0= -.45744951E+02  d E =-.998456E-38  mag=     3.0000
    E0 / atoms = -45.74495 / 4 = -11.43624 eV

VASP's OSZICAR for state S134:
       N       E                     dE             d eps       ncg     rms          rms(c)
DAV:   1    -0.480397781409E+03   -0.48040E+03   -0.67777E+00 12360   0.287E+01    0.900E+00
DAV:   2    -0.480056653652E+03    0.34113E+00   -0.34315E+00 12568   0.291E+01    0.844E+00
DAV:   3    -0.479775851335E+03    0.28080E+00   -0.12052E+00 11928   0.142E+01    0.481E+00
DAV:   4    -0.479722175081E+03    0.53676E-01   -0.12580E-01 12864   0.374E+00    0.311E+00
DAV:   5    -0.479709833202E+03    0.12342E-01   -0.91851E-02 12080   0.274E+00    0.163E+00
DAV:   6    -0.479705739968E+03    0.40932E-02   -0.33412E-02 11784   0.199E+00    0.766E-01
DAV:   7    -0.479706144408E+03   -0.40444E-03   -0.10716E-02 13072   0.865E-01    0.544E-01
DAV:   8    -0.479706029049E+03    0.11536E-03   -0.32828E-03 11840   0.549E-01    0.325E-01
DAV:   9    -0.479706266676E+03   -0.23763E-03   -0.10921E-03 12960   0.354E-01    0.136E-01
DAV:  10    -0.479706331190E+03   -0.64514E-04   -0.35609E-04 10960   0.224E-01    0.621E-02
DAV:  11    -0.479706354624E+03   -0.23434E-04   -0.12411E-04 10344   0.107E-01    0.330E-02
DAV:  12    -0.479706367851E+03   -0.13226E-04   -0.22322E-05  6544   0.637E-02    0.193E-02
DAV:  13    -0.479706380483E+03   -0.12632E-04   -0.10911E-05  5936   0.462E-02    0.150E-02
DAV:  14    -0.479706381107E+03   -0.62377E-06   -0.79160E-06  5624   0.424E-02
   1 F= -.47970638E+03 E0= -.47970638E+03  d E =-.231833E-42

VASP's OUTCAR for state S134, positions and forces, with the atoms in the order Li O O O O O O O O O O O O O O O O O O O O O O O O Cr Cr Cr Cr Cr Cr Cu Pa Pa:
 POSITION                                       TOTAL-FORCE (eV/Angst)
 -----------------------------------------------------------------------------------
      4.94205      4.04791      8.29618        -0.000293     -0.009301      0.002062
      6.91185      6.95680     -0.51890         0.021334     -0.010888      0.009579
      4.89166      3.58273      6.31224         0.002621     -0.001693      0.000206
      3.00914      8.44051      1.69690         0.001242     -0.003895      0.002612
      1.06607      5.06032      8.60973        -0.007943     -0.009449      0.003593
      5.79958      8.91414      1.05185        -0.002436      0.006364     -0.010105
      2.07801      3.14542      7.07463         0.006341     -0.002017      0.004742
      6.33154      9.60416      3.53224         0.003218      0.001643     -0.002291
      1.57233      2.48939      4.55144        -0.002807     -0.001495      0.010976
      5.90303      8.35430      7.53564         0.002855      0.003815     -0.001137
      4.93945      6.20965      5.87695        -0.000781     -0.004386     -0.005650
      2.98701      5.82599      2.20741         0.001652      0.006780      0.001341
      1.99981      3.71407      0.53766         0.000729      0.013027     -0.005644
      1.97198      9.67908      6.07261         0.006684      0.000797     -0.003779
      4.33578      6.62005     -0.08749        -0.031434     -0.011829      0.004423
      3.24367      4.60334      4.52539        -0.035354     -0.012465     -0.026858
      1.92566      7.55024      3.99241         0.022097     -0.000034      0.002586
      1.83937      6.83248      6.66181        -0.003616      0.002714     -0.004634
      3.30391      2.62058      2.50162        -0.009659      0.005612      0.006518
      5.93943      2.35885      1.98685         0.022637      0.011556     -0.012886
      4.61705      9.46043      5.57511         0.005472     -0.002414      0.004044
      5.92925      4.51090      4.04240        -0.019110     -0.000770     -0.008070
      6.07522      5.21858      1.41715         0.004513      0.002552      0.007764
      3.61611      5.51736      8.16593        -0.000178      0.002000     -0.000260
      4.63783      7.48657      3.56948         0.024601      0.004944      0.018693
      4.73928      4.69947      5.18720         0.052426      0.015427      0.037256
      3.15522      7.35653      2.88520        -0.050281     -0.009410     -0.023537
      2.17300      6.19776      8.18378         0.003869     -0.005742     -0.002341
      4.57292      1.53854      2.51607        -0.018617     -0.027398      0.014125
      3.33969     10.52879      5.55912        -0.008425      0.002206     -0.005920
      5.76847      5.87313     -0.10669        -0.001526      0.024576     -0.014444
      3.06514      8.07271     -0.23564        -0.002297      0.003863     -0.008643
      1.70100      4.12540      2.74678         0.003455      0.001686      0.009833
      6.20984      7.94685      5.32910         0.009013      0.003625     -0.004154
 -----------------------------------------------------------------------------------
    total drift:                                0.001415     -0.013636      0.001034
